# Inelastic neutron scattering: YbTi6CoSbAuF36, polymorph S60

The nominal charges in YbTi6CoSbAuF36 are Yb +3, Ti +4, Co +3, Sb +3, Au +3 and F -1.

Inelastic neutron scattering of polymorph S60: peaks of a powder's coherent one-phonon spectrum at 20 K, from the learned potential's phonons, averaged over Q from 2 to 10 1/Å
A peak is a bin, 1.31 meV wide, that stands over three combined standard errors above the dip between it and any higher one. The search starts after the first bin that lies wholly above 0.1 THz, and at most the ten highest are listed.
| Energy (meV) | THz | S (fm² per meV and atom) | Standard error of S over ten batches of directions |
| --- | --- | --- | --- |
| 5.9 | 1.43 | 0.2509 | ±0.0020 |
| 11.1 | 2.69 | 0.1533 | ±0.0013 |
| 21.6 | 5.23 | 0.0755 | ±0.0012 |
| 26.9 | 6.50 | 0.0649 | ±0.0009 |
| 34.7 | 8.40 | 0.0613 | ±0.0007 |
| 37.4 | 9.04 | 0.0498 | ±0.0004 |
| 40.0 | 9.67 | 0.0517 | ±0.0004 |
| 54.4 | 13.16 | 0.0159 | ±0.0003 |
| 58.3 | 14.11 | 0.0106 | ±0.0003 |
| 61.0 | 14.74 | 0.0125 | ±0.0003 |

Limits and warnings
The bars cover the sampling alone. Incoherent scattering, absorption, scattering by several phonons and the modes' widths are left out, as is which Q and E an instrument can reach.
With the force constants interpolated between the supercell's own wave vectors, S60 has imaginary modes down to 0.17i THz, which are left out of any sum that meets them. At q = (0, 1/8, 1/8) in the conventional cell's reciprocal axes, interpolation gives 0.17i THz, and a supercell that holds that wave vector gives 0.30 THz. So that mode is an artefact of the interpolation.
In S60 52% of the rms force at 600 K isn't harmonic, so its values at that temperature and above are rough.
No separate long-range electric term is added to the phonons, so the splitting of longitudinal from transverse optical modes is missing at Γ and rough near it.
The potential has no spins, and magnetic scattering is left out.

Wall time and hardware
The phonons, the pair distributions and the neutron spectra together, in the learned potential, for S60 (46 atoms in the cell): 85 s on one H100 and 20 CPU cores, both shared with up to five other calculations.
